# Carrier masses: LiScAlPbBr9, polymorph F3

The nominal charges in LiScAlPbBr9 are Li +1, Sc +3, Al +3, Pb +2 and Br -1.

Band edges (VASP, r²SCAN without spin–orbit coupling; interpolated by BoltzTraP2)
| State | Share that it stands for at 300 K | k-points | Valence top (eV) | Conduction bottom (eV) | Gap (eV) | Fit's miss at held-out points (meV) |
| --- | --- | --- | --- | --- | --- | --- |
| F3-1 | 1.00 | 76 | −0.321 | 3.082 | 3.403 | 2.9 |

Effective masses at 300 K and a net doping of 10¹⁷ per cm³, in mₑ (BoltzTraP2; the conductivity mass is the harmonic mean of three perpendicular axes; k and [u v w], a lattice direction within 8°, refer to the cell that was run, which may be oblique and unlike the conventional one, and directions in round brackets are Cartesian in its frame; ± is the largest change with a tenth of the k-points left out)
| State | Carriers | Edge's character in the run that relaxed the cell | Edge at k | Valleys there, with spin | Band's width (eV) | Conductivity mass | Lightest | Heaviest | Density-of-states mass |
| --- | --- | --- | --- | --- | --- | --- | --- | --- | --- |
| F3-1 | holes | Br p 85%, Pb s 13% | (0, 0, 0.5) | 2 | 0.17 | 5.30 ± 0.25 | 3.2 along (−0.65, 0.74, −0.15) | 8.9 along (0.69, 0.49, −0.53) | 4.9 |
| F3-1 | electrons | Sc d 89% | (0.5, 0.5, 0.5) | 2 | 0.12 | 12.6 ± 0.1 | 5.4 along [0 1 0] | over 30 along [1 1 2] | 7.9 |

The undoped crystal, with the gap for atoms at rest widened by 2.10 eV, as the dielectric-dependent hybrid of r²SCAN widens it
| State | T (K) | Gap (eV) | N_c (per cm³) | N_v (per cm³) | Carriers of each kind (per cm³) |
| --- | --- | --- | --- | --- | --- |
| F3-1 | 300 | 5.50 | 5.6×10²⁰ | 2.7×10²⁰ | 2.3×10⁻²⁶ |
| F3-1 | 600 | 5.50 | 1.5×10²¹ | 8.0×10²⁰ | 0.0083 |
| F3-1 | 900 | 5.50 | 2.5×10²¹ | 1.4×10²¹ | 7.3×10⁵ |

No mobility from the Boltzmann equation
For holes: The holes' conductivity mass is over 3 electron masses, so they would go only about an atomic spacing between collisions, and band transport doesn't describe them.
For electrons: The electrons' conductivity mass is over 3 electron masses, so they would go only about an atomic spacing between collisions, and band transport doesn't describe them.

Wall time and hardware
VASP, r²SCAN, the density and the bands at 76 k-points, with their fit; 26 atoms; 619 s on 60 CPUs (Intel Xeon)
BoltzTraP2, four fits of the bands with their transport sums; 26 atoms; 20 s on 4 CPUs (AMD EPYC)
BoltzTraP2, one fit with the sums for the Hall factor; 26 atoms; 15 s on 16 CPUs (AMD EPYC)
